# A search for the first reaction for S3: RbMgAuBr4

Its self-consistent runs, the preliminary ones and those for corrections included. Energies and band edges depend on the cutoff and k-points, and different programs and functionals share no zero
| Program | Functional | Cutoff (eV) | Cell | Å³/atom | k-points | Energy (eV) | Pressure (GPa) | Largest force (eV/Å) |
| --- | --- | --- | --- | --- | --- | --- | --- | --- |
| VASP | r2scan+rvv10 (spin) | 500 | Mg1Br2 | 27.920 | 12 | −35.28991 |  | 0.0003 |
| VASP | r2scan+rvv10 | 600 | Mg1Br2 | 26.528 | 9 | −35.29247 | −0.004 | 0.0008 |
| VASP | r2scan+rvv10 | 600 | Mg1Br2 | 26.528 | 38 | −35.30372 | −0.064 | 0.0058 |
| VASP | r2scan+rvv10 (spin) | 500 | Rb2Au2Br6 | 33.890 | 7 | −218.52899 |  | 0.2036 |
| VASP | r2scan+rvv10 | 600 | Rb2Au2Br6 | 32.988 | 7 | −218.57887 | 0.018 | 0.0182 |
| VASP | r2scan+rvv10 | 600 | Rb2Au2Br6 | 32.988 | 24 | −218.62034 | −0.009 | 0.0814 |
| VASP | r2scan+rvv10 | 600 | Rb2Au2Br6 | 32.988 | 21 | −218.62094 | −0.020 | 0.0829 |
| VASP | r2scan+rvv10 (spin) | 500 | Rb2Mg2Br6 | 31.583 | 6 | −136.67367 |  | 0.0169 |
| VASP | r2scan+rvv10 | 600 | Rb2Mg2Br6 | 30.385 | 6 | −136.70178 | 0.034 | 0.0016 |
| VASP | r2scan+rvv10 | 600 | Rb2Mg2Br6 | 30.385 | 12 | −136.70387 | 0.042 | 0.0014 |
| VASP | r2scan+rvv10 (spin) | 500 | Mg4O8 | 9.434 | 8 | −85.56784 |  | 0.1088 |
| VASP | r2scan+rvv10 | 600 | Mg4O8 | 9.289 | 6 | −85.58660 | 0.085 | 0.0065 |
| VASP | r2scan+rvv10 | 600 | Mg4O8 | 9.289 | 22 | −85.58614 | 0.089 | 0.0067 |
| VASP | r2scan+rvv10 (spin) | 500 | Mg1O1 | 9.263 | 16 | −15.89598 |  | 0.0000 |
| VASP | r2scan+rvv10 | 600 | Mg1O1 | 9.173 | 16 | −15.89379 | 0.041 | 0.0000 |
| VASP | r2scan+rvv10 | 600 | Mg1O1 | 9.173 | 47 | −15.89402 | 0.042 | 0.0000 |
| VASP | r2scan+rvv10 (spin) | 500 | Mg12O12 | 9.341 | 7 | −189.66485 |  | 0.0317 |
| VASP | r2scan+rvv10 | 600 | Mg12O12 | 9.227 | 6 | −189.64492 | 0.024 | 0.0032 |
| VASP | r2scan+rvv10 | 600 | Mg12O12 | 9.227 | 14 | −189.64770 | 0.016 | 0.0028 |
| VASP | r2scan+rvv10 (spin) | 500 | Mg8O8 | 9.372 | 8 | −126.07959 |  | 0.0653 |
| VASP | r2scan+rvv10 | 600 | Mg8O8 | 9.251 | 8 | −126.07333 | 0.035 | 0.0068 |
| VASP | r2scan+rvv10 | 600 | Mg8O8 | 9.251 | 21 | −126.07379 | 0.041 | 0.0067 |
| VASP | r2scan+rvv10 (spin) | 500 | Mg2Au2O4 | 12.033 | 16 | −142.26635 |  | 0.3229 |
| VASP | r2scan+rvv10 | 600 | Mg2Au2O4 | 11.838 | 24 | −142.31423 | 0.030 | 0.0055 |
| VASP | r2scan+rvv10 | 600 | Mg2Au2O4 | 11.838 | 56 | −142.30951 | 0.043 | 0.0310 |
| VASP | r2scan+rvv10 (spin) | 500 | Mg2Au2O4 | 11.838 | 36 | −142.30071 |  | 0.0351 |
| VASP | r2scan+rvv10 | 500 | Mg2Au2O4 | 11.838 | 36 | −142.30070 |  | 0.0395 |
| VASP | r2scan+rvv10 (spin) | 500 | Mg2Au2O4 | 11.838 | 36 | −142.30071 |  | 0.0436 |
| VASP | r2scan+rvv10 (spin) | 500 | Mg4Au4O8 | 11.838 | 24 | −284.60546 |  | 0.0572 |
| VASP | r2scan+rvv10 | 500 | Mg2Au2O4 | 11.838 | 42 | −142.30291 |  | 0.0503 |
| VASP | r2scan+rvv10 | 600 | Mg2Au2O4 | 11.838 | 92 | −142.30862 | 0.056 | 0.0341 |
